# A molecule's splitting by DFT for S1: RbYbAu3

Its self-consistent runs, the preliminary ones and those for corrections included. Energies and band edges depend on the cutoff and k-points, and different programs and functionals share no zero. A gap that is reported also takes in k-points off these meshes
| Program | Functional | Cutoff (eV) | Cell | Å³/atom | k-points | Energy (eV) | Band edges on its mesh (eV) | Pressure (GPa) | Largest force (eV/Å) |
| --- | --- | --- | --- | --- | --- | --- | --- | --- | --- |
| Our DFT code | r2scan | 500 | Rb2Yb2Au6 | 25.519 | 12 | −113154.75041 |  | 1.166 | 0.0492 |
| Our DFT code | r2scan | 500 | Rb2Yb2Au6 | 25.993 | 36 | −113154.78651 |  | 0.008 | 0.0009 |
| Our DFT code | r2scan | 500 | Rb2Yb2Au6 | 25.993 | 72 | −113154.78800 |  | 0.010 | 0.0169 |
| Our DFT code | r2scan | 500 | Rb2Au6Yb2 | 66.699 | 20 | −113154.16912 |  | −0.549 | 0.0090 |
| Our DFT code | r2scan | 500 | H2 | 975.000 | 1 | −31.89127 | −10.8019 0.0807 | 0.000 | 0.0089 |
| Our DFT code | r2scan | 500 | Rb4Au12Yb4H2 | 60.635 | 10 | −226339.01381 |  | −0.504 | 0.1731 |
| Our DFT code | r2scan | 500 | Rb4Au12Yb4 | 66.699 | 7 | −226308.31719 |  | −0.551 | 0.0252 |
| Our DFT code | r2scan | 500 | Rb4Au12Yb4H2 | 60.635 | 10 | −226338.81070 |  | −0.528 | 0.2525 |
| Our DFT code | r2scan | 500 | Rb4Au12Yb4H2 | 60.635 | 10 | −226338.80461 |  | −0.526 | 0.1998 |
| Our DFT code | r2scan | 500 | Rb4Au12Yb4H2 | 60.635 | 10 | −226339.01376 |  | −0.505 | 0.0699 |
| Our DFT code | r2scan | 500 | Rb4Au12Yb4H2 | 60.635 | 10 | −226339.01449 |  | −0.510 | 0.0690 |
| Our DFT code | r2scan | 500 | Rb4Au12Yb4H2 | 60.635 | 10 | −226339.03052 |  | −0.476 | 0.1775 |
| Our DFT code | r2scan | 500 | Rb4Au12Yb4H2 | 60.635 | 10 | −226339.05195 |  | −0.418 | 0.2624 |
| Our DFT code | r2scan | 500 | Rb4Au12Yb4H2 | 60.635 | 10 | −226339.15753 |  | −0.312 | 0.2194 |
| Our DFT code | r2scan | 500 | Rb4Au12Yb4H2 | 60.635 | 10 | −226339.22320 |  | −0.288 | 0.1859 |
| Our DFT code | r2scan | 500 | Rb4Au12Yb4H2 | 60.635 | 10 | −226340.19671 |  | −0.552 | 0.1019 |
| Our DFT code | r2scan | 500 | Rb4Au12Yb4H2 | 60.635 | 10 | −226340.19306 |  | −0.556 | 0.0557 |
| Our DFT code | r2scan | 500 | Rb4Au12Yb4H2 | 60.635 | 10 | −226340.18947 |  | −0.562 | 0.0655 |
| Our DFT code | r2scan | 500 | Rb4Au12Yb4H2 | 60.635 | 10 | −226340.18607 |  | −0.572 | 0.0815 |
| Our DFT code | r2scan | 500 | Rb4Au12Yb4H2 | 60.635 | 10 | −226340.18390 |  | −0.571 | 0.1155 |
| Our DFT code | r2scan | 500 | Rb4Au12Yb4H2 | 60.635 | 10 | −226340.18246 |  | −0.561 | 0.1461 |
| Our DFT code | r2scan | 500 | Rb4Au12Yb4H2 | 60.635 | 10 | −226340.17639 |  | −0.538 | 0.3475 |
| Our DFT code | r2scan | 500 | Rb4Au12Yb4H2 | 60.635 | 10 | −226340.16334 |  | −0.510 | 0.3986 |
| Our DFT code | r2scan | 500 | Rb4Au12Yb4H2 | 60.635 | 10 | −226340.14986 |  | −0.504 | 0.3238 |
| Our DFT code | r2scan | 500 | Rb4Au12Yb4H2 | 60.635 | 10 | −226340.13488 |  | −0.503 | 0.3369 |
| Our DFT code | r2scan | 500 | Rb4Au12Yb4H2 | 60.635 | 10 | −226340.11022 |  | −0.498 | 0.3948 |
| Our DFT code | r2scan | 500 | Rb4Au12Yb4H2 | 60.635 | 10 | −226340.08253 |  | −0.489 | 0.4106 |
| Our DFT code | r2scan | 500 | Rb4Au12Yb4H2 | 60.635 | 10 | −226340.04969 |  | −0.469 | 0.3938 |
| Our DFT code | r2scan | 500 | Rb4Au12Yb4H2 | 60.635 | 7 | −226340.17988 |  | −0.553 | 0.2772 |
| Our DFT code | r2scan | 500 | Rb4Au12Yb4H2 | 60.635 | 7 | −226340.17172 |  | −0.540 | 0.2922 |
| Our DFT code | r2scan | 500 | Rb4Au12Yb4H2 | 60.635 | 7 | −226340.17532 |  | −0.538 | 0.2827 |
| Our DFT code | r2scan | 500 | Rb4Au12Yb4H2 | 60.635 | 10 | −226340.16639 |  | −0.530 | 0.2701 |
| Our DFT code | r2scan | 500 | Rb4Au12Yb4H2 | 60.635 | 7 | −226340.17787 |  | −0.539 | 0.3198 |
| Our DFT code | r2scan | 500 | Rb4Au12Yb4H2 | 60.635 | 10 | −226339.37128 |  | −0.438 | 0.1494 |
| Our DFT code | r2scan | 500 | Rb4Au12Yb4H2 | 60.635 | 20 | −226339.02863 |  | −0.499 | 0.0657 |
| Our DFT code | r2scan | 500 | Rb4Au12Yb4 | 66.699 | 13 | −226308.32771 |  | −0.533 | 0.0134 |
| Our DFT code | r2scan | 500 | Rb4Au12Yb4H2 | 60.635 | 20 | −226339.37825 |  | −0.424 | 0.1617 |
